# A shear to the peak of the stress for S1: CaNi5Sn3

Its self-consistent runs, the preliminary ones and those for corrections included. Energies and band edges depend on the cutoff and k-points, and different programs and functionals share no zero
| Program | Functional | Cutoff (eV) | Cell | Å³/atom | k-points | Energy (eV) | Pressure (GPa) | Largest force (eV/Å) |
| --- | --- | --- | --- | --- | --- | --- | --- | --- |
| Our DFT code | r2scan+rvv10 | 500 | Ca2Ni10Sn6 | 16.221 | 25 | −98310.60580 | 0.002 | 0.0032 |
| Our DFT code | r2scan+rvv10 | 500 | Ca2Ni10Sn6 | 16.221 | 49 | −98310.61241 | 0.008 | 0.0157 |
| Our DFT code | r2scan+rvv10 | 500 | Ca2Ni10Sn6 | 16.221 | 75 | −98310.60996 | 0.006 | 0.0007 |
| Our DFT code | r2scan+rvv10 | 500 | Ca2Ni10Sn6 | 16.383 | 75 | −98310.59152 | −1.139 | 0.0011 |
| Our DFT code | r2scan+rvv10 | 500 | Ca2Ni10Sn6 | 16.383 | 75 | −98310.59245 | −1.140 | 0.0009 |
| Our DFT code | r2scan+rvv10 | 500 | Ca2Ni10Sn6 | 16.383 | 75 | −98310.59406 | −1.154 | 0.0005 |
| Our DFT code | r2scan+rvv10 | 500 | Ca2Ni10Sn6 | 16.221 | 75 | −98310.61012 | 0.001 | 0.0004 |
| Our DFT code | r2scan+rvv10 | 500 | Ca2Ni10Sn6 | 16.223 | 75 | −98310.50402 | 0.117 | 0.0010 |
| Our DFT code | r2scan+rvv10 | 500 | Ca2Ni10Sn6 | 16.240 | 75 | −98310.50437 | −0.005 | 0.0015 |
| Our DFT code | r2scan+rvv10 | 500 | Ca2Ni10Sn6 | 16.264 | 75 | −98310.18343 | 0.216 | 0.0018 |
| Our DFT code | r2scan+rvv10 | 500 | Ca2Ni10Sn6 | 16.295 | 75 | −98310.18395 | −0.010 | 0.0013 |
| Our DFT code | r2scan+rvv10 | 500 | Ca2Ni10Sn6 | 16.349 | 75 | −98309.69893 | 0.216 | 0.0038 |
| Our DFT code | r2scan+rvv10 | 500 | Ca2Ni10Sn6 | 16.378 | 75 | −98309.69827 | 0.010 | 0.0094 |
| Our DFT code | r2scan+rvv10 | 500 | Ca2Ni10Sn6 | 16.460 | 75 | −98309.10943 | 0.214 | 0.0061 |
| Our DFT code | r2scan+rvv10 | 500 | Ca2Ni10Sn6 | 16.490 | 75 | −98309.10828 | 0.003 | 0.0020 |
| Our DFT code | r2scan+rvv10 | 500 | Ca2Ni10Sn6 | 16.600 | 75 | −98308.48727 | 0.091 | 0.0023 |
| Our DFT code | r2scan+rvv10 | 500 | Ca2Ni10Sn6 | 16.612 | 75 | −98308.48437 | 0.002 | 0.0086 |
| Our DFT code | r2scan+rvv10 | 500 | Ca2Ni10Sn6 | 16.731 | 75 | −98307.89910 | −0.076 | 0.0079 |
| Our DFT code | r2scan+rvv10 | 500 | Ca2Ni10Sn6 | 16.719 | 75 | −98307.89612 | 0.003 | 0.0059 |
| Our DFT code | r2scan+rvv10 | 500 | Ca2Ni10Sn6 | 16.434 | 75 | −98309.41157 | −0.014 | 0.0029 |
| Our DFT code | r2scan+rvv10 | 500 | Ca2Ni10Sn6 | 16.462 | 75 | −98309.26138 | −0.010 | 0.0055 |
